# A search for the first reaction for F1-79: BaSrV3PbO9

Its self-consistent runs, the preliminary ones and those for corrections included. Energies and band edges depend on the cutoff and k-points, and different programs and functionals share no zero
| Program | Functional | Cutoff (eV) | Cell | Å³/atom | k-points | Energy (eV) | Pressure (GPa) | Largest force (eV/Å) |
| --- | --- | --- | --- | --- | --- | --- | --- | --- |
| VASP | r2scan+rvv10 (spin) | 500 | V6O10 | 10.182 | 12 | −196.06986 |  | 0.2201 |
| VASP | r2scan+rvv10 (spin) | 600 | V6O10 | 10.033 | 21 | −196.24395 | 0.038 | 0.0096 |
| VASP | r2scan+rvv10 | 500 | V6O10 | 10.033 | 31 | −192.45353 |  | 0.8289 |
| VASP | r2scan+rvv10 (spin) | 500 | V6O10 | 10.033 | 31 | −196.14934 |  | 0.0193 |
| VASP | r2scan+rvv10 (spin) | 500 | V6O10 | 10.033 | 31 | −195.53277 |  | 0.4545 |
| VASP | r2scan+rvv10 (spin) | 500 | V6O10 | 10.033 | 31 | −195.33160 |  | 0.2620 |
| VASP | r2scan+rvv10 (spin) | 500 | V6O10 | 10.033 | 31 | −195.69937 |  | 0.7804 |
| VASP | r2scan+rvv10 (spin) | 500 | V12O20 | 10.033 | 31 | −391.61152 |  | 0.6937 |
| VASP | r2scan+rvv10 (spin) | 500 | V6O10 | 10.033 | 39 | −196.15126 |  | 0.0224 |
| VASP | r2scan+rvv10 (spin) | 500 | V12O20 | 10.033 | 18 | −391.33540 |  | 0.1558 |
| VASP | r2scan+rvv10 (spin) | 600 | V12O20 | 10.060 | 10 | −392.02481 | −0.016 | 0.0286 |
| VASP | r2scan+rvv10 (spin) | 600 | V12O20 | 10.060 | 82 | −392.02475 | 0.001 | 0.0291 |
| VASP | r2scan+rvv10 (spin) | 600 | V6O10 | 10.033 | 93 | −196.24256 | 0.086 | 0.0223 |
| VASP | r2scan+rvv10 (spin) | 500 | Ba3V2O8 | 15.917 | 5 | −201.36574 |  | 0.3913 |
| VASP | r2scan+rvv10 | 600 | Ba3V2O8 | 15.649 | 5 | −201.43694 | −0.060 | 0.0127 |
| VASP | r2scan+rvv10 | 600 | Ba3V2O8 | 15.649 | 16 | −201.43717 | −0.049 | 0.0136 |
| VASP | r2scan+rvv10 (spin) | 500 | V2Pb3O8 | 15.225 | 12 | −271.84943 |  | 0.3354 |
| VASP | r2scan+rvv10 | 600 | V2Pb3O8 | 14.786 | 8 | −271.92970 | −0.034 | 0.0064 |
| VASP | r2scan+rvv10 | 600 | V2Pb3O8 | 14.786 | 37 | −271.92778 | −0.035 | 0.0072 |
| VASP | r2scan+rvv10 (spin) | 500 | Sr3V2O8 | 14.148 | 7 | −177.67875 |  | 0.4147 |
| VASP | r2scan+rvv10 | 600 | Sr3V2O8 | 13.859 | 5 | −177.75189 | −0.028 | 0.0281 |
| VASP | r2scan+rvv10 | 600 | Sr3V2O8 | 13.859 | 20 | −177.75164 | −0.051 | 0.0297 |
| VASP | r2scan+rvv10 (spin) | 500 | O22V12Ba2 | 10.748 | 8 | −473.56283 |  | 0.3233 |
| VASP | r2scan+rvv10 (spin) | 600 | O22V12Ba2 | 10.634 | 8 | −473.81120 | −0.112 | 0.0320 |
| VASP | r2scan+rvv10 | 500 | O22V12Ba2 | 10.634 | 10 | −466.65548 |  | 1.3145 |
| VASP | r2scan+rvv10 (spin) | 500 | O22V12Ba2 | 10.634 | 10 | −473.61822 |  | 0.0394 |
| VASP | r2scan+rvv10 (spin) | 500 | O22V12Ba2 | 10.634 | 10 | −472.14618 |  | 0.5922 |
| VASP | r2scan+rvv10 (spin) | 500 | O22V12Ba2 | 10.634 | 10 | −473.13135 |  | 0.3203 |
| VASP | r2scan+rvv10 (spin) | 500 | O22V12Ba2 | 10.634 | 10 | −471.90135 |  | 0.4005 |
| VASP | r2scan+rvv10 (spin) | 500 | O22V12Ba2 | 10.634 | 10 | −473.27212 |  | 0.6975 |
| VASP | r2scan+rvv10 (spin) | 500 | O22V12Ba2 | 10.634 | 18 | −473.22881 |  | 0.5338 |
| VASP | r2scan+rvv10 (spin) | 600 | O22V12Ba2 | 10.634 | 16 | −473.80839 | −0.024 | 0.0440 |
| VASP | r2scan+rvv10 (spin) | 500 | V4Pb6O16 | 15.502 | 8 | −543.63803 |  | 0.3884 |
| VASP | r2scan+rvv10 | 600 | V4Pb6O16 | 15.112 | 6 | −543.79064 | −0.013 | 0.0217 |
| VASP | r2scan+rvv10 | 600 | V4Pb6O16 | 15.112 | 22 | −543.79051 | −0.052 | 0.0232 |
| VASP | r2scan+rvv10 (spin) | 500 | Sr1V1O3 | 11.276 | 10 | −68.23740 |  | 0.0000 |
| VASP | r2scan+rvv10 (spin) | 600 | Sr1V1O3 | 11.243 | 14 | −68.24264 | −0.037 | 0.0000 |
| VASP | r2scan+rvv10 | 500 | Sr1V1O3 | 11.243 | 19 | −68.16567 |  | 0.0000 |
| VASP | r2scan+rvv10 (spin) | 500 | Sr1V1O3 | 11.243 | 19 | −68.22754 |  | 0.0000 |
| VASP | r2scan+rvv10 (spin) | 500 | Sr2V2O6 | 11.243 | 11 | −136.33177 |  | 0.0000 |
| VASP | r2scan+rvv10 (spin) | 500 | Sr2V2O6 | 11.243 | 24 | −136.42579 |  | 0.0000 |
| VASP | r2scan+rvv10 (spin) | 600 | Sr1V1O3 | 11.243 | 44 | −68.24290 | −0.013 | 0.0000 |
| VASP | r2scan+rvv10 (spin) | 500 | Ba6V8Pb2O28 | 16.787 | 5 | −689.26571 |  | 0.5474 |
| VASP | r2scan+rvv10 | 600 | Ba6V8Pb2O28 | 15.730 | 5 | −689.97032 | −0.018 | 0.0164 |
| VASP | r2scan+rvv10 | 600 | Ba6V8Pb2O28 | 15.730 | 18 | −689.96940 | −0.032 | 0.0159 |
| VASP | r2scan+rvv10 (spin) | 500 | Sr4Ti3O10 | 12.629 | 6 | −239.85817 |  | 0.1209 |
| VASP | r2scan+rvv10 | 600 | Sr4Ti3O10 | 12.515 | 6 | −239.90950 | 0.062 | 0.0110 |
| VASP | r2scan+rvv10 | 600 | Sr4Ti3O10 | 12.515 | 21 | −239.91452 | 0.030 | 0.0131 |
| VASP | r2scan+rvv10 (spin) | 500 | Sr3Ti6O15 | 12.207 | 9 | −317.57093 |  | 0.1119 |
| VASP | r2scan+rvv10 | 600 | Sr3Ti6O15 | 12.087 | 6 | −317.65984 | 0.054 | 0.0225 |
| VASP | r2scan+rvv10 | 600 | Sr3Ti6O15 | 12.087 | 29 | −317.66149 | 0.049 | 0.0236 |
| VASP | r2scan+rvv10 (spin) | 500 | Sr2Ti2O6 | 11.924 | 12 | −138.81966 |  | 0.0113 |
| VASP | r2scan+rvv10 | 600 | Sr2Ti2O6 | 11.824 | 6 | −138.82497 | 0.016 | 0.0024 |
| VASP | r2scan+rvv10 | 600 | Sr2Ti2O6 | 11.824 | 27 | −138.84486 | −0.048 | 0.0079 |
| VASP | r2scan+rvv10 (spin) | 500 | Sr1Ti1O3 | 11.953 | 10 | −69.40312 |  | 0.0000 |
| VASP | r2scan+rvv10 | 600 | Sr1Ti1O3 | 11.838 | 8 | −69.41025 | 0.042 | 0.0000 |
| VASP | r2scan+rvv10 | 600 | Sr1Ti1O3 | 11.838 | 28 | −69.42068 | −0.004 | 0.0000 |
| VASP | r2scan+rvv10 (spin) | 500 | Sr4Ti4O12 | 11.917 | 10 | −277.63414 |  | 0.0083 |
| VASP | r2scan+rvv10 | 600 | Sr4Ti4O12 | 11.824 | 8 | −277.65443 | 0.029 | 0.0086 |
| VASP | r2scan+rvv10 | 600 | Sr4Ti4O12 | 11.824 | 26 | −277.68853 | −0.005 | 0.0086 |
| VASP | r2scan+rvv10 (spin) | 500 | Ti1Pb1O3 | 12.962 | 18 | −100.78995 |  | 0.0563 |
| VASP | r2scan+rvv10 | 600 | Ti1Pb1O3 | 12.677 | 12 | −100.80931 | 0.111 | 0.0247 |
| VASP | r2scan+rvv10 | 600 | Ti1Pb1O3 | 12.677 | 45 | −100.81007 | 0.183 | 0.0236 |
| VASP | r2scan+rvv10 (spin) | 500 | Ba1Sr7Ti8O24 | 12.015 | 4 | −562.77573 |  | 0.0576 |
| VASP | r2scan+rvv10 | 600 | Ba1Sr7Ti8O24 | 11.938 | 4 | −562.75935 | 0.035 | 0.0023 |
| VASP | r2scan+rvv10 | 600 | Ba1Sr7Ti8O24 | 11.938 | 8 | −562.88927 | −0.012 | 0.0017 |
| VASP | r2scan+rvv10 (spin) | 500 | Sr8V8O28 | 14.897 | 6 | −579.30892 |  | 0.5334 |
| VASP | r2scan+rvv10 | 600 | Sr8V8O28 | 14.236 | 5 | −579.74886 | −0.016 | 0.0203 |
| VASP | r2scan+rvv10 | 600 | Sr8V8O28 | 14.236 | 19 | −579.75061 | 0.013 | 0.0195 |
| VASP | r2scan+rvv10 (spin) | 500 | Ba1Sr4Ti5O15 | 12.083 | 6 | −354.57103 |  | 0.0475 |
| VASP | r2scan+rvv10 | 600 | Ba1Sr4Ti5O15 | 11.997 | 6 | −354.59564 | 0.036 | 0.0029 |
| VASP | r2scan+rvv10 | 600 | Ba1Sr4Ti5O15 | 11.997 | 15 | −354.65479 | 0.010 | 0.0068 |
| VASP | r2scan+rvv10 (spin) | 500 | Ba2Sr1V2O8 | 15.327 | 5 | −193.35268 |  | 0.4214 |
| VASP | r2scan+rvv10 | 600 | Ba2Sr1V2O8 | 15.025 | 5 | −193.42407 | 0.013 | 0.0126 |
| VASP | r2scan+rvv10 | 600 | Ba2Sr1V2O8 | 15.025 | 20 | −193.42458 | −0.015 | 0.0125 |
| VASP | r2scan+rvv10 (spin) | 500 | Sr1Pb3Ti4O12 | 12.659 | 12 | −371.70606 |  | 0.1254 |
| VASP | r2scan+rvv10 | 600 | Sr1Pb3Ti4O12 | 12.371 | 7 | −371.78442 | 0.036 | 0.0071 |
| VASP | r2scan+rvv10 | 600 | Sr1Pb3Ti4O12 | 12.371 | 24 | −371.78754 | 0.127 | 0.0057 |
